# A search for the first reaction for S99: Fr3Pd5

Its self-consistent runs, the preliminary ones and those for corrections included. Energies and band edges depend on the cutoff and k-points, and different programs and functionals share no zero
| Program | Functional | Cutoff (eV) | Cell | Å³/atom | k-points | Energy (eV) | Pressure (GPa) | Largest force (eV/Å) |
| --- | --- | --- | --- | --- | --- | --- | --- | --- |
| VASP | r2scan+rvv10 (spin) | 500 | Fr2Pd3 | 39.167 | 12 | −187.03340 |  | 0.0529 |
| VASP | r2scan+rvv10 | 600 | Fr2Pd3 | 34.993 | 18 | −187.04615 | 0.001 | 0.0167 |
| VASP | r2scan+rvv10 | 600 | Fr2Pd3 | 35.082 | 18 | −187.02482 | −0.026 | 0.0199 |
| VASP | r2scan+rvv10 (spin) | 500 | Fr2Pd3 | 35.082 | 43 | −187.02520 |  | 0.0616 |
| VASP | r2scan+rvv10 | 500 | Fr2Pd3 | 35.082 | 43 | −187.02520 |  | 0.0602 |
| VASP | r2scan+rvv10 | 600 | Fr2Pd3 | 35.082 | 82 | −187.09971 | −0.124 | 0.0605 |
| VASP | r2scan+rvv10 | 600 | N1H3 | 487.500 | 1 | −20.19734 | −0.005 | 0.0041 |
| VASP | r2scan+rvv10 (spin) | 500 | H12N4 | 7.914 | 8 | −82.50638 |  | 0.1259 |
| VASP | r2scan+rvv10 | 600 | H12N4 | 7.282 | 6 | −82.60072 | −0.082 | 0.0177 |
| VASP | r2scan+rvv10 | 600 | H12N4 | 7.282 | 22 | −82.60153 | −0.387 | 0.0177 |
| VASP | r2scan+rvv10 (spin) | 500 | H12N4 | 9.545 | 6 | −82.32498 |  | 0.1513 |
| VASP | r2scan+rvv10 | 600 | H12N4 | 7.247 | 4 | −82.60042 | −0.062 | 0.0246 |
| VASP | r2scan+rvv10 | 600 | H12N4 | 7.211 | 6 | −82.60067 | −0.013 | 0.0100 |
| VASP | r2scan+rvv10 | 600 | H12N4 | 7.211 | 22 | −82.60118 | −0.214 | 0.0098 |
| VASP | r2scan+rvv10 (spin) | 500 | H12N4 | 7.139 | 16 | −82.50115 |  | 0.1268 |
| VASP | r2scan+rvv10 | 600 | H12N4 | 6.924 | 10 | −82.57303 | −0.030 | 0.0196 |
| VASP | r2scan+rvv10 | 600 | H12N4 | 6.924 | 48 | −82.57322 | −0.315 | 0.0191 |
| VASP | r2scan+rvv10 (spin) | 500 | Fr2N4 | 27.881 | 12 | −160.22136 |  | 6.7745 |
| VASP | r2scan+rvv10 (spin) | 600 | Fr2N4 | 26.412 | 22 | −161.07902 | 0.023 | 0.0119 |
| VASP | r2scan+rvv10 (spin) | 600 | Fr2N4 | 26.391 | 22 | −161.07907 | 0.023 | 0.0186 |
| VASP | r2scan+rvv10 (spin) | 600 | Fr2N4 | 26.638 | 22 | −161.08172 | −0.036 | 0.0087 |
| VASP | r2scan+rvv10 | 500 | Fr2N4 | 26.638 | 54 | −161.05075 |  | 0.0743 |
| VASP | r2scan+rvv10 (spin) | 500 | Fr2N4 | 26.638 | 54 | −161.04520 |  | 0.0787 |
| VASP | r2scan+rvv10 (spin) | 600 | Fr2N4 | 26.638 | 86 | −161.06919 | −0.249 | 0.0880 |
| VASP | r2scan+rvv10 (spin) | 600 | Fr2N4 | 26.638 | 86 | −161.06919 | −0.249 | 0.0887 |
| VASP | r2scan+rvv10 (spin) | 500 | Fr2H2Pd2 | 27.437 | 12 | −174.22574 |  | 0.3155 |
| VASP | r2scan+rvv10 | 600 | Fr2H2Pd2 | 26.649 | 8 | −174.28042 | −0.022 | 0.0105 |
| VASP | r2scan+rvv10 | 600 | Fr2H2Pd2 | 26.649 | 32 | −174.28496 | −0.039 | 0.0235 |
| VASP | r2scan+rvv10 (spin) | 500 | Fr2H4N2 | 18.496 | 14 | −158.59399 |  | 0.4500 |
| VASP | r2scan+rvv10 | 600 | Fr2H4N2 | 18.106 | 10 | −158.63797 | −0.002 | 0.0314 |
| VASP | r2scan+rvv10 | 600 | Fr2H4N2 | 18.106 | 48 | −158.64064 | −0.084 | 0.0317 |
| VASP | r2scan+rvv10 (spin) | 500 | Fr8H1 | 97.021 | 3 | −499.03552 |  | 0.0832 |
| VASP | r2scan+rvv10 (spin) | 600 | Fr8H1 | 90.532 | 4 | −498.86772 | −0.012 | 0.0145 |
| VASP | r2scan+rvv10 | 500 | Fr8H1 | 90.532 | 10 | −498.86619 |  | 0.0285 |
| VASP | r2scan+rvv10 (spin) | 500 | Fr8H1 | 90.532 | 10 | −498.93395 |  | 0.0360 |
| VASP | r2scan+rvv10 (spin) | 600 | Fr8H1 | 90.532 | 14 | −498.94985 | −0.003 | 0.0275 |
| VASP | r2scan+rvv10 (spin) | 600 | Fr8H1 | 90.532 | 14 | −498.94985 | −0.003 | 0.0274 |
| VASP | r2scan+rvv10 (spin) | 500 | Fr8N12 | 28.079 | 3 | −606.15981 |  | 0.8182 |
| VASP | r2scan+rvv10 (spin) | 600 | Fr8N12 | 26.911 | 4 | −606.34192 | −0.023 | 0.0058 |
| VASP | r2scan+rvv10 | 500 | Fr8N12 | 26.911 | 8 | −605.08327 |  | 0.9773 |
| VASP | r2scan+rvv10 (spin) | 500 | Fr8N12 | 26.911 | 8 | −606.27631 |  | 0.0670 |
| VASP | r2scan+rvv10 (spin) | 500 | Fr8N12 | 26.911 | 13 | −606.37185 |  | 0.1834 |
| VASP | r2scan+rvv10 (spin) | 500 | Fr8N12 | 26.911 | 13 | −606.34261 |  | 0.2030 |
| VASP | r2scan+rvv10 | 600 | Fr8N12 | 26.880 | 4 | −605.25524 | −0.010 | 0.0248 |
| VASP | r2scan+rvv10 (spin) | 600 | Fr8N12 | 27.067 | 6 | −606.63022 | 0.005 | 0.0228 |
| VASP | r2scan+rvv10 (spin) | 600 | Fr8N12 | 27.067 | 12 | −606.62934 | −0.045 | 0.0228 |
| VASP | r2scan+rvv10 (spin) | 600 | Fr8N12 | 27.067 | 19 | −606.62957 | −0.042 | 0.0241 |
| VASP | r2scan+rvv10 (spin) | 600 | Fr8N12 | 26.911 | 10 | −606.32850 | −0.031 | 0.0046 |
| VASP | r2scan+rvv10 (spin) | 500 | Fr2N2 | 48.105 | 18 | −142.24658 |  | 1.7406 |
| VASP | r2scan+rvv10 (spin) | 600 | Fr2N2 | 45.014 | 31 | −142.29843 | 0.019 | 0.0065 |
| VASP | r2scan+rvv10 | 500 | Fr2N2 | 45.014 | 82 | −142.24715 |  | 0.8758 |
| VASP | r2scan+rvv10 (spin) | 500 | Fr2N2 | 45.014 | 82 | −142.28998 |  | 0.1805 |
| VASP | r2scan+rvv10 (spin) | 500 | Fr4N4 | 45.014 | 44 | −284.64602 |  | 0.0726 |
| VASP | r2scan+rvv10 (spin) | 500 | Fr2N2 | 45.014 | 86 | −142.29418 |  | 0.1905 |
| VASP | r2scan+rvv10 (spin) | 500 | Fr4N4 | 45.014 | 42 | −284.61758 |  | 0.1267 |
| VASP | r2scan+rvv10 (spin) | 500 | Fr4N4 | 45.014 | 43 | −284.64989 |  | 0.0821 |
| VASP | r2scan+rvv10 (spin) | 500 | Fr2N2 | 45.014 | 85 | −142.29430 |  | 0.1634 |
| VASP | r2scan+rvv10 (spin) | 500 | Fr4N4 | 45.014 | 43 | −284.64547 |  | 0.0817 |
| VASP | r2scan+rvv10 (spin) | 500 | Fr2N2 | 45.014 | 85 | −142.29524 |  | 0.1592 |
| VASP | r2scan+rvv10 | 600 | Fr2N2 | 43.254 | 31 | −142.27601 | −0.007 | 0.0382 |
| VASP | r2scan+rvv10 | 600 | Fr2N2 | 43.254 | 362 | −142.27057 | 0.001 | 0.0491 |
| VASP | r2scan+rvv10 (spin) | 500 | Fr2N2 | 43.254 | 85 | −142.28805 |  | 0.3929 |
| VASP | r2scan+rvv10 (spin) | 500 | Fr4N4 | 43.254 | 43 | −284.67674 |  | 0.7297 |
| VASP | r2scan+rvv10 (spin) | 500 | Fr2N2 | 43.254 | 85 | −142.28520 |  | 0.5650 |
| VASP | r2scan+rvv10 (spin) | 500 | Fr4N4 | 43.254 | 44 | −284.59556 |  | 0.7048 |
| VASP | r2scan+rvv10 (spin) | 500 | Fr2N2 | 43.254 | 86 | −142.28677 |  | 0.4143 |
| VASP | r2scan+rvv10 (spin) | 500 | Fr2N6 | 23.207 | 6 | −179.24848 |  | 2.1694 |
| VASP | r2scan+rvv10 | 600 | Fr2N6 | 22.359 | 5 | −179.40993 | −0.030 | 0.0106 |
| VASP | r2scan+rvv10 | 600 | Fr2N6 | 22.359 | 18 | −179.41493 | −0.146 | 0.0077 |
| VASP | r2scan+rvv10 (spin) | 500 | Fr1N2 | 28.144 | 12 | −80.44138 |  | 2.7870 |
| VASP | r2scan+rvv10 (spin) | 600 | Fr1N2 | 26.864 | 18 | −80.53136 | 0.009 | 0.0001 |
| VASP | r2scan+rvv10 (spin) | 600 | Fr1N2 | 26.864 | 18 | −80.53136 | 0.017 | 0.0005 |
| VASP | r2scan+rvv10 | 500 | Fr1N2 | 26.864 | 40 | −80.51114 |  | 0.0220 |
| VASP | r2scan+rvv10 (spin) | 500 | Fr1N2 | 26.864 | 40 | −80.51291 |  | 0.1380 |
| VASP | r2scan+rvv10 (spin) | 600 | Fr1N2 | 26.864 | 163 | −80.52237 | 0.087 | 0.0260 |
